# A search for the whole electrode reaction for F2-1: Na13Li5Cu4Ag2Cl24

Its self-consistent runs, the preliminary ones and those for corrections included. Energies and band edges depend on the cutoff and k-points, and different programs and functionals share no zero
| Program | Functional | Cutoff (eV) | Cell | Å³/atom | k-points | Energy (eV) | Pressure (GPa) | Largest force (eV/Å) |
| --- | --- | --- | --- | --- | --- | --- | --- | --- |
| VASP | r2scan+rvv10 (spin) | 500 | Ag1Cl1 | 21.444 | 10 | −25.80402 |  | 0.0000 |
| VASP | r2scan+rvv10 | 600 | Ag1Cl1 | 20.829 | 8 | −25.82017 | 0.029 | 0.0000 |
| VASP | r2scan+rvv10 | 600 | Ag1Cl1 | 20.829 | 29 | −25.83056 | 0.046 | 0.0000 |
| VASP | r2scan+rvv10 (spin) | 500 | Cl4Cu3 | 20.841 | 8 | −59.62369 |  | 0.0148 |
| VASP | r2scan+rvv10 | 600 | Cl4Cu3 | 20.210 | 12 | −59.58396 | −0.015 | 0.0041 |
| VASP | r2scan+rvv10 (spin) | 500 | Cl4Cu3 | 20.210 | 18 | −59.60930 |  | 0.0197 |
| VASP | r2scan+rvv10 | 500 | Cl4Cu3 | 20.210 | 18 | −59.59861 |  | 0.0186 |
| VASP | r2scan+rvv10 (spin) | 500 | Cl4Cu3 | 20.210 | 18 | −59.60930 |  | 0.0210 |
| VASP | r2scan+rvv10 (spin) | 500 | Cl4Cu3 | 20.210 | 21 | −59.60930 |  | 0.0203 |
| VASP | r2scan+rvv10 (spin) | 600 | Cl4Cu3 | 20.210 | 48 | −59.61347 | 0.206 | 0.0221 |
| VASP | r2scan+rvv10 (spin) | 500 | Li1Cl1 | 16.998 | 10 | −14.03082 |  | 0.0000 |
| VASP | r2scan+rvv10 | 600 | Li1Cl1 | 16.451 | 10 | −14.03993 | −0.006 | 0.0000 |
| VASP | r2scan+rvv10 | 600 | Li1Cl1 | 16.451 | 35 | −14.04104 | 0.012 | 0.0000 |
| VASP | r2scan+rvv10 (spin) | 500 | Na1Cl1 | 21.943 | 10 | −13.30872 |  | 0.0000 |
| VASP | r2scan+rvv10 | 600 | Na1Cl1 | 21.407 | 8 | −13.31157 | 0.001 | 0.0000 |
| VASP | r2scan+rvv10 | 600 | Na1Cl1 | 21.407 | 22 | −13.31332 | 0.087 | 0.0000 |
| VASP | r2scan+rvv10 (spin) | 500 | Ag4 | 17.437 | 16 | −75.00154 |  | 0.0000 |
| VASP | r2scan+rvv10 | 600 | Ag4 | 17.011 | 20 | −75.00322 | 0.082 | 0.0000 |
| VASP | r2scan+rvv10 (spin) | 500 | Ag4 | 17.011 | 48 | −74.95906 |  | 0.0000 |
| VASP | r2scan+rvv10 | 500 | Ag4 | 17.011 | 48 | −74.95906 |  | 0.0000 |
| VASP | r2scan+rvv10 | 600 | Ag4 | 17.011 | 148 | −75.04349 | −0.051 | 0.0000 |
| VASP | r2scan+rvv10 (spin) | 500 | Cu1 | 11.454 | 20 | −10.59247 |  | 0.0000 |
| VASP | r2scan+rvv10 | 600 | Cu1 | 11.268 | 72 | −10.54406 | −0.087 | 0.0000 |
| VASP | r2scan+rvv10 (spin) | 500 | Cu1 | 11.268 | 120 | −10.55269 |  | 0.0000 |
| VASP | r2scan+rvv10 | 500 | Cu1 | 11.268 | 120 | −10.55269 |  | 0.0000 |
| VASP | r2scan+rvv10 | 600 | Cu1 | 11.268 | 286 | −10.54507 | 0.047 | 0.0000 |
